# A search under pressure: Sc2Ti3Si3H30

DFT here is VASP in r²SCAN+rVV10.

S11 at 5 GPa, as DFT relaxed it:
P1; a 4.508, b 5.347, c 13.257, α 80.8, β 89.8, γ 65.1
Sc 0.184 0.421 0.605
Sc 0.307 0.181 0.305
Ti 0.746 0.300 0.456
Ti 0.023 0.746 0.382
Ti 0.468 0.854 0.531
Si 0.510 0.779 0.048
Si 0.864 0.069 0.206
Si 0.635 0.518 0.706
H 0.235 0.466 0.878
H 0.934 0.930 0.115
H 0.908 0.469 0.345
H 0.767 0.750 0.646
H 0.016 0.280 0.175
H 0.355 0.588 0.489
H 0.416 0.470 0.345
H 0.911 0.859 0.811
H 0.971 0.915 0.765
H 0.382 0.068 0.863
H 0.302 0.665 0.005
H 0.867 0.138 0.925
H 0.723 0.846 0.270
H 0.139 0.013 0.423
H 0.502 0.281 0.176
H 0.732 0.248 0.947
H 0.557 0.686 0.160
H 0.485 0.304 0.731
H 0.226 0.846 0.270
H 0.107 0.435 0.905
H 0.848 0.588 0.489
H 0.640 0.013 0.423
H 0.579 0.628 0.803
H 0.353 0.088 0.029
H 0.270 0.751 0.646
H 0.390 0.936 0.850
H 0.584 0.131 0.567
H 0.074 0.131 0.567
H 0.997 0.302 0.731
H 0.831 0.669 0.004
Sc has 8 H at 1.95–2.11 Å; Ti has 8 H at 1.86–1.91 Å; Si has 4 or 5 H at 1.47–1.69 Å; H–H contacts of 0.74 Å; Ti–Ti contacts of 3.01–3.03 Å.

VASP's OSZICAR for S11 at 5 GPa, and the stress from its OUTCAR, to which the script adds a correction for the finite basis (the Pulay stress):
       N       E                     dE             d eps       ncg     rms          rms(c)
DAV:   1    -0.207146108009E+03   -0.20715E+03   -0.34154E+00 25256   0.163E+01    0.487E+00
DAV:   2    -0.207658881141E+03   -0.51277E+00   -0.56733E+00 27136   0.172E+01    0.756E+00
DAV:   3    -0.206705009146E+03    0.95387E+00   -0.28155E+00 26152   0.119E+01    0.215E+00
DAV:   4    -0.206757211294E+03   -0.52202E-01   -0.23898E-01 28912   0.307E+00    0.152E+00
DAV:   5    -0.206751580727E+03    0.56306E-02   -0.16093E-01 27520   0.283E+00    0.925E-01
DAV:   6    -0.206744505091E+03    0.70756E-02   -0.11473E-01 28200   0.195E+00    0.507E-01
DAV:   7    -0.206741702550E+03    0.28025E-02   -0.26265E-02 28480   0.116E+00    0.213E-01
DAV:   8    -0.206741248603E+03    0.45395E-03   -0.26360E-03 28832   0.399E-01    0.884E-02
DAV:   9    -0.206741236037E+03    0.12566E-04   -0.50951E-04 27688   0.180E-01    0.490E-02
DAV:  10    -0.206741248699E+03   -0.12662E-04   -0.19578E-04 24000   0.955E-02    0.175E-02
DAV:  11    -0.206741249483E+03   -0.78410E-06   -0.12260E-05 15360   0.394E-02
   1 F= -.20674125E+03 E0= -.20673140E+03  d E =-.197046E-01
  in kB      39.46750    41.76718    41.50273    -0.08818    -0.63464    -0.19129
  external pressure =       40.91 kB  Pullay stress =        0.00 kB

S21 at 5 GPa, as DFT relaxed it:
P1; a 4.393, b 5.463, c 13.013, α 82.1, β 89.9, γ 66.3
Sc 0.313 0.795 0.697
Sc 0.157 0.108 0.460
Ti 0.879 0.661 0.544
Ti 0.596 0.229 0.618
Ti 0.433 0.555 0.397
Si 0.086 0.245 0.954
Si 0.741 0.937 0.799
Si 0.952 0.517 0.293
H 0.367 0.563 0.131
H 0.665 0.090 0.887
H 0.203 0.504 0.658
H 0.332 0.281 0.339
H 0.104 0.736 0.833
H 0.759 0.389 0.507
H 0.714 0.503 0.658
H 0.641 0.104 0.223
H 0.679 0.140 0.169
H 0.218 0.959 0.143
H 0.761 0.347 0.001
H 0.895 0.765 0.049
H 0.381 0.136 0.730
H 0.972 0.954 0.578
H 0.578 0.736 0.833
H 0.722 0.864 0.054
H 0.039 0.337 0.841
H 0.576 0.726 0.282
H 0.903 0.135 0.730
H 0.483 0.598 0.097
H 0.272 0.389 0.508
H 0.494 0.954 0.578
H 0.990 0.443 0.187
H 0.241 0.947 0.971
H 0.808 0.281 0.340
H 0.197 0.092 0.156
H 0.562 0.814 0.430
H 0.045 0.814 0.430
H 0.120 0.726 0.282
H 0.301 0.356 0.000
Sc has 8 H at 1.94–2.10 Å; Ti has 8 H at 1.82–1.96 Å; Si has 4 or 5 H at 1.47–1.70 Å; H–H contacts of 0.74 Å; Ti–Si contacts of 2.57 Å; Ti–Ti contacts of 3.01 Å.

VASP's OSZICAR for S21 at 5 GPa, and the stress from its OUTCAR, to which the script adds a correction for the finite basis (the Pulay stress):
       N       E                     dE             d eps       ncg     rms          rms(c)
DAV:   1    -0.206839300844E+03   -0.20684E+03   -0.27057E+00  9696   0.145E+01    0.328E+00
DAV:   2    -0.206738521585E+03    0.10078E+00   -0.89804E-01 10352   0.871E+00    0.259E+00
DAV:   3    -0.206712686838E+03    0.25835E-01   -0.52067E-01 10376   0.588E+00    0.226E+00
DAV:   4    -0.206685557270E+03    0.27130E-01   -0.30340E-01 10432   0.298E+00    0.147E+00
DAV:   5    -0.206674915188E+03    0.10642E-01   -0.88736E-02 10944   0.198E+00    0.492E-01
DAV:   6    -0.206674120654E+03    0.79453E-03   -0.23572E-02 10424   0.103E+00    0.267E-01
DAV:   7    -0.206673807950E+03    0.31270E-03   -0.10082E-02  9960   0.654E-01    0.182E-01
DAV:   8    -0.206673413769E+03    0.39418E-03   -0.21730E-03 10344   0.296E-01    0.799E-02
DAV:   9    -0.206673387527E+03    0.26242E-04   -0.29003E-04 10256   0.106E-01    0.204E-02
DAV:  10    -0.206673396464E+03   -0.89373E-05   -0.10029E-04  7904   0.593E-02
   1 F= -.20667340E+03 E0= -.20667277E+03  d E =-.125417E-02
  in kB      42.28523    41.52439    41.66025     0.07634     0.06851    -0.02965
  external pressure =       41.82 kB  Pullay stress =        0.00 kB

S10 at 5 GPa, as DFT relaxed it:
P1; a 4.489, b 5.391, c 12.963, α 88.3, β 88.6, γ 66.0
Sc 0.147 0.749 0.542
Sc 0.739 0.542 0.696
Ti 0.440 0.153 0.618
Ti 0.558 0.949 0.397
Ti 0.855 0.344 0.464
Si 0.948 0.010 0.964
Si 0.314 0.376 0.795
Si 0.012 0.057 0.299
H 0.550 0.150 0.144
H 0.400 0.186 0.884
H 0.825 0.860 0.659
H 0.641 0.278 0.349
H 0.959 0.564 0.828
H 0.251 0.065 0.505
H 0.343 0.858 0.660
H 0.201 0.543 0.182
H 0.271 0.509 0.234
H 0.656 0.623 0.100
H 0.238 0.899 0.031
H 0.124 0.461 0.025
H 0.666 0.188 0.731
H 0.046 0.431 0.576
H 0.478 0.566 0.828
H 0.297 0.442 0.022
H 0.049 0.973 0.855
H 0.380 0.855 0.282
H 0.160 0.188 0.730
H 0.495 0.041 0.133
H 0.734 0.063 0.506
H 0.560 0.433 0.575
H 0.961 0.189 0.196
H 0.775 0.303 0.983
H 0.158 0.273 0.351
H 0.703 0.591 0.155
H 0.475 0.646 0.426
H 0.939 0.647 0.424
H 0.832 0.864 0.281
H 0.738 0.864 0.985
Sc has 8 H at 1.95–2.11 Å; Ti has 8 H at 1.84–2.03 Å; Si has 4 or 5 H at 1.47–1.73 Å; H–H contacts of 0.74 Å; Ti–Si contacts of 2.57 Å.

VASP's OSZICAR for S10 at 5 GPa, and the stress from its OUTCAR, to which the script adds a correction for the finite basis (the Pulay stress):
       N       E                     dE             d eps       ncg     rms          rms(c)
DAV:   1    -0.207492889605E+03   -0.20749E+03   -0.59082E+00 26256   0.188E+01    0.569E+00
DAV:   2    -0.208919175632E+03   -0.14263E+01   -0.16646E+01 26968   0.231E+01    0.116E+01
DAV:   3    -0.206678239201E+03    0.22409E+01   -0.80134E+00 25256   0.184E+01    0.289E+00
DAV:   4    -0.206760548840E+03   -0.82310E-01   -0.63139E-01 27920   0.440E+00    0.222E+00
DAV:   5    -0.206737784196E+03    0.22765E-01   -0.16462E-01 28032   0.280E+00    0.116E+00
DAV:   6    -0.206737847703E+03   -0.63507E-04   -0.52057E-02 28456   0.174E+00    0.634E-01
DAV:   7    -0.206734085808E+03    0.37619E-02   -0.25392E-02 28664   0.111E+00    0.172E-01
DAV:   8    -0.206734071271E+03    0.14536E-04   -0.49113E-03 28168   0.452E-01    0.797E-02
DAV:   9    -0.206734078904E+03   -0.76328E-05   -0.42782E-04 27824   0.154E-01    0.446E-02
DAV:  10    -0.206734080203E+03   -0.12987E-05   -0.16502E-04 24952   0.914E-02    0.167E-02
DAV:  11    -0.206734078724E+03    0.14783E-05   -0.12496E-05 15656   0.419E-02
   1 F= -.20673408E+03 E0= -.20672599E+03  d E =-.161686E-01
  in kB      40.78715    40.68211    40.45947    -0.03982     0.07319    -0.04684
  external pressure =       40.64 kB  Pullay stress =        0.00 kB

TiSi2 at 5 GPa, as DFT relaxed it:
Cmcm; a 3.489, b 13.247, c 3.532, α 90.0, β 90.0, γ 90.0
Ti 4c 0.000 0.602 0.750
Si 4c 0.000 0.940 0.750
Si 4c 0.500 0.751 0.750
Ti has 16 neighbours at 2.55–3.53 Å; Si has 8 neighbours at 2.37–2.76 Å.

VASP's OSZICAR for TiSi2 at 5 GPa, and the stress from its OUTCAR, to which the script adds a correction for the finite basis (the Pulay stress):
       N       E                     dE             d eps       ncg     rms          rms(c)
DAV:   1    -0.682903515722E+02   -0.68290E+02   -0.21551E+00 13496   0.265E+01    0.419E+00
DAV:   2    -0.680560188647E+02    0.23433E+00   -0.16821E+00 14614   0.194E+01    0.234E+00
DAV:   3    -0.679968908598E+02    0.59128E-01   -0.19895E-01 13976   0.739E+00    0.150E+00
DAV:   4    -0.679997774576E+02   -0.28866E-02   -0.14951E-02 11696   0.696E-01    0.131E-01
DAV:   5    -0.679997605868E+02    0.16871E-04   -0.81284E-04 14376   0.332E-01    0.723E-02
DAV:   6    -0.679997556333E+02    0.49535E-05   -0.45215E-05 11664   0.668E-02    0.243E-02
DAV:   7    -0.679997600763E+02   -0.44430E-05   -0.45655E-06  8112   0.407E-02    0.692E-03
DAV:   8    -0.679997631484E+02   -0.30721E-05   -0.16713E-06  6456   0.333E-02    0.210E-03
DAV:   9    -0.679997630049E+02    0.14351E-06   -0.12137E-06  5992   0.208E-02
   1 F= -.67999763E+02 E0= -.67996245E+02  d E =-.703540E-02
  in kB      43.40325    38.94542    43.34415    -0.00000    -0.00000     0.00000
  external pressure =       41.90 kB  Pullay stress =        0.00 kB

TiH2 at 5 GPa, as DFT relaxed it:
Fm-3m; a 4.349, b 4.349, c 4.349, α 90.0, β 90.0, γ 90.0
Ti 4b 0.500 0.000 0.000
H 8c 0.250 0.250 0.750
Ti has 8 H at 1.88 Å.

VASP's OSZICAR for TiH2 at 5 GPa, and the stress from its OUTCAR, to which the script adds a correction for the finite basis (the Pulay stress):
       N       E                     dE             d eps       ncg     rms          rms(c)
DAV:   1    -0.234134272524E+02   -0.23413E+02   -0.22067E-01  5904   0.499E+00    0.440E-01
DAV:   2    -0.234124520320E+02    0.97522E-03   -0.29665E-03  6576   0.119E+00    0.183E-01
DAV:   3    -0.234127024975E+02   -0.25047E-03   -0.45887E-04  6016   0.169E-01    0.928E-02
DAV:   4    -0.234128843678E+02   -0.18187E-03   -0.17791E-04  6392   0.109E-01    0.133E-02
DAV:   5    -0.234128889192E+02   -0.45514E-05   -0.51372E-06  6208   0.357E-02    0.476E-03
DAV:   6    -0.234128894576E+02   -0.53838E-06   -0.23656E-07  4480   0.874E-03
   1 F= -.23412889E+02 E0= -.23408334E+02  d E =-.911116E-02
  in kB      32.99758    32.99758    32.99758     0.00000    -0.00000     0.00000
  external pressure =       33.00 kB  Pullay stress =        0.00 kB

ScH3 at 5 GPa, as DFT relaxed it:
P63cm; a 5.700, b 5.700, c 5.990, α 90.0, β 90.0, γ 120.0
Sc 6c 0.670 0.670 0.750
H 6c 0.302 0.302 0.590
H 6c 0.356 0.356 0.910
H 2a 0.000 0.000 0.815
H 4b 0.333 0.667 0.706
Sc has 10 H at 1.92–2.18 Å.

VASP's OSZICAR for ScH3 at 5 GPa, and the stress from its OUTCAR, to which the script adds a correction for the finite basis (the Pulay stress):
       N       E                     dE             d eps       ncg     rms          rms(c)
DAV:   1    -0.157820368705E+03   -0.15782E+03   -0.24059E+00  3208   0.116E+01    0.147E+00
DAV:   2    -0.157793686843E+03    0.26682E-01   -0.23652E-01  3720   0.454E+00    0.533E-01
DAV:   3    -0.157794741419E+03   -0.10546E-02   -0.29966E-02  3792   0.153E+00    0.223E-01
DAV:   4    -0.157795373435E+03   -0.63202E-03   -0.25054E-03  3752   0.655E-01    0.101E-01
DAV:   5    -0.157795497251E+03   -0.12382E-03   -0.42904E-04  3768   0.206E-01    0.199E-02
DAV:   6    -0.157795493951E+03    0.32999E-05   -0.76877E-05  3672   0.697E-02    0.150E-02
DAV:   7    -0.157795486570E+03    0.73812E-05   -0.56767E-06  2480   0.510E-02    0.265E-03
DAV:   8    -0.157795488215E+03   -0.16453E-05   -0.67772E-06  2112   0.267E-02
   1 F= -.15779549E+03 E0= -.15779491E+03  d E =-.116503E-02
  in kB      39.68613    39.68613    30.55112    -0.00000     0.00000     0.00000
  external pressure =       36.64 kB  Pullay stress =        0.00 kB

H at 5 GPa, as DFT relaxed it:
Cmce; a 3.666, b 3.610, c 3.652, α 90.0, β 90.0, γ 90.0
H 8f 0.500 0.573 0.571
H–H contacts of 0.74 Å.

VASP's OSZICAR for H at 5 GPa, and the stress from its OUTCAR, to which the script adds a correction for the finite basis (the Pulay stress):
       N       E                     dE             d eps       ncg     rms          rms(c)
DAV:   1    -0.134791625962E+02   -0.13479E+02   -0.11402E-01  7864   0.167E+00    0.111E-01
DAV:   2    -0.134795507186E+02   -0.38812E-03   -0.72608E-04 10848   0.145E-01    0.698E-02
DAV:   3    -0.134796623881E+02   -0.11167E-03   -0.11153E-04  8128   0.651E-02    0.390E-03
DAV:   4    -0.134796629118E+02   -0.52367E-06   -0.15498E-07 10848   0.204E-03    0.246E-03
DAV:   5    -0.134796635372E+02   -0.62540E-06   -0.37453E-07  8304   0.328E-03
   1 F= -.13479664E+02 E0= -.13479664E+02  d E =-.473598E-16
  in kB      42.14287    42.55436    42.57344     0.00000     0.00000     0.00000
  external pressure =       42.42 kB  Pullay stress =        0.00 kB
